# Charges and bonding: Zn5SbSe4SCl3, polymorph S318

Calculated with VASP (r²SCAN+rVV10, r²SCAN and HSE06).

The nominal charges in Zn5SbSe4SCl3 are Zn +2, Sb +3, Se -2, S -2 and Cl -1.

Charges and bonding of Zn5SbSe4SCl3 in polymorph S318
Structure: S318 (Cm), 28 atoms
Method: Bader basins of the density in r²SCAN with rVV10, by critic2

Bader charges (e) and basin volumes (Å³), as each element's mean (± is the change with lighter settings and to HSE06, and at least 0.01)
Zn: +0.93 ± 0.01, nominal charge +2, volume 13.9, sites from +0.76 to +1.11
Sb: +1.02 ± 0.03, nominal charge +3, volume 25.8
Se: -0.73 ± 0.02, nominal charge -2, volume 32.1, sites from -0.83 to -0.61
S: -0.93 ± 0.01, nominal charge -2, volume 26.4
Cl: -0.61 ± 0.01, nominal charge -1, volume 32.1, sites from -0.64 to -0.59
Nominal charges are assumed with the formula, for every polymorph alike, and need not be this structure's oxidation states

Hirshfeld charges (e), as each element's mean
Zn +0.26, Sb +0.29, Se -0.21, S -0.22, Cl -0.18

Least density on the line between neighbours (e/Å³), as a mean, with their mean distance and the ELF there
Zn–S: 0.49 at 2.33 Å, ELF 0.33
Sb–Se: 0.47 at 2.64 Å, ELF 0.61
Zn–Cl: 0.45 at 2.31 Å, ELF 0.23
Zn–Se: 0.44 at 2.44 Å, ELF 0.34

Range of the smooth density's electrostatic energy at the nuclei, among each element's sites (eV; not core levels: no exchange, correlation or one-centre terms)
Zn 0.59, Sb 0.18, Se 0.85, S 0.12, Cl 0.23

Wall time and hardware
Rough PBE steps, only to start the orbitals (for the charges), in VASP at 600 eV, 28 atoms of S318 (Cm), 8 k-points, 152 bands: 95 s on 16 CPU cores (AMD EPYC)
r²SCAN+rVV10, self-consistent (for the charges), in VASP at 600 eV, 28 atoms of S318 (Cm), 8 k-points, 152 bands: 157 s on 16 CPU cores (AMD EPYC)
r²SCAN+rVV10, ELF of converged orbitals (for the charges), in VASP at 600 eV, 28 atoms of S318 (Cm), 8 k-points, 152 bands: 6 s on 16 CPU cores (AMD EPYC)
Rough PBE steps, only to start the orbitals (for the charges' error bars), in VASP at 500 eV, 28 atoms of S318 (Cm), 4 k-points, 152 bands: 62 s on 16 CPU cores (AMD EPYC)
r²SCAN, self-consistent (for the charges' error bars), in VASP at 500 eV, 28 atoms of S318 (Cm), 4 k-points, 152 bands: 91 s on 16 CPU cores (AMD EPYC)
HSE06, self-consistent from converged r²SCAN orbitals (for the charges' error bars), in VASP at 500 eV, 28 atoms of S318 (Cm), 4 k-points, 144 bands: 2071 s on 16 CPU cores (AMD EPYC)
Bader basins in critic2, 28 atoms of S318 (Cm), grid 72×108×480: 8.8 s with 16 CPU threads (AMD EPYC)
Hirshfeld charges in critic2, 28 atoms of S318 (Cm), grid 72×108×480: 10.7 s with 16 CPU threads (AMD EPYC)
